# A search for the whole electrode reaction for S1: CsZnCuF4

Its self-consistent runs, the preliminary ones and those for corrections included. Energies and band edges depend on the cutoff and k-points, and different programs and functionals share no zero
| Program | Functional | Cutoff (eV) | Cell | Å³/atom | k-points | Energy (eV) | Pressure (GPa) | Largest force (eV/Å) |
| --- | --- | --- | --- | --- | --- | --- | --- | --- |
| VASP | r2scan+rvv10 (spin) | 500 | Zn2F4 | 11.515 | 15 | −43.90478 |  | 0.0088 |
| VASP | r2scan+rvv10 | 600 | Zn2F4 | 11.451 | 12 | −43.88317 | −0.113 | 0.0015 |
| VASP | r2scan+rvv10 | 600 | Zn2F4 | 11.451 | 42 | −43.88317 | −0.103 | 0.0016 |
| VASP | r2scan+rvv10 (spin) | 500 | Cs2Cu2F6 | 16.271 | 6 | −114.24222 |  | 0.2403 |
| VASP | r2scan+rvv10 (spin) | 600 | Cs2Cu2F6 | 15.713 | 6 | −114.24158 | 0.119 | 0.0322 |
| VASP | r2scan+rvv10 (spin) | 600 | Cs2Cu2F6 | 15.713 | 21 | −114.24237 | 0.111 | 0.0344 |
| VASP | r2scan+rvv10 | 500 | Cs2Cu2F6 | 15.713 | 12 | −113.78555 |  | 0.1536 |
| VASP | r2scan+rvv10 (spin) | 500 | Cs2Cu2F6 | 15.713 | 12 | −114.27280 |  | 0.0201 |
| VASP | r2scan+rvv10 (spin) | 500 | Cs2Cu2F6 | 15.713 | 12 | −114.39454 |  | 0.0826 |
| VASP | r2scan+rvv10 (spin) | 500 | Cs4Cu4F12 | 15.713 | 10 | −228.82531 |  | 0.0356 |
| VASP | r2scan+rvv10 (spin) | 500 | Cs2Cu2F6 | 15.713 | 13 | −114.27489 |  | 0.0209 |
| VASP | r2scan+rvv10 (spin) | 500 | Cs4Cu4F12 | 15.713 | 10 | −228.54831 |  | 0.0244 |
| VASP | r2scan+rvv10 (spin) | 600 | Cs4Cu4F12 | 15.713 | 15 | −228.75810 | −0.278 | 0.0448 |
| VASP | r2scan+rvv10 (spin) | 500 | Cs3Zn3F9 | 16.471 | 5 | −172.07350 |  | 0.0624 |
| VASP | r2scan+rvv10 | 600 | Cs3Zn3F9 | 16.168 | 4 | −172.04168 | 0.020 | 0.0035 |
| VASP | r2scan+rvv10 | 600 | Cs3Zn3F9 | 16.168 | 16 | −172.04210 | 0.020 | 0.0046 |
| VASP | r2scan+rvv10 (spin) | 500 | Li1F1 | 8.176 | 20 | −13.27824 |  | 0.0000 |
| VASP | r2scan+rvv10 | 600 | Li1F1 | 7.865 | 16 | −13.28396 | 0.098 | 0.0000 |
| VASP | r2scan+rvv10 | 600 | Li1F1 | 7.865 | 56 | −13.28395 | −0.220 | 0.0000 |
| VASP | r2scan+rvv10 (spin) | 500 | Li2Zn2 | 14.240 | 10 | −25.86136 |  | 0.0000 |
| VASP | r2scan+rvv10 | 600 | Li2Zn2 | 14.127 | 10 | −25.86707 | −0.039 | 0.0000 |
| VASP | r2scan+rvv10 (spin) | 500 | Li2Zn2 | 14.127 | 22 | −25.86776 |  | 0.0000 |
| VASP | r2scan+rvv10 | 500 | Li2Zn2 | 14.127 | 22 | −25.86773 |  | 0.0000 |
| VASP | r2scan+rvv10 | 600 | Li2Zn2 | 14.127 | 73 | −25.89588 | −0.266 | 0.0000 |
| VASP | r2scan+rvv10 (spin) | 500 | Li2Zn1Cu3 | 13.658 | 13 | −48.55811 |  | 0.0110 |
| VASP | r2scan+rvv10 | 600 | Li2Zn1Cu3 | 13.602 | 16 | −48.75433 | −0.027 | 0.0115 |
| VASP | r2scan+rvv10 (spin) | 500 | Li2Zn1Cu3 | 13.602 | 44 | −48.76211 |  | 0.0022 |
| VASP | r2scan+rvv10 | 500 | Li2Zn1Cu3 | 13.602 | 44 | −48.76211 |  | 0.0022 |
| VASP | r2scan+rvv10 | 600 | Li2Zn1Cu3 | 13.602 | 65 | −48.74581 | −0.022 | 0.0016 |
| VASP | r2scan+rvv10 (spin) | 500 | Cs1 | 122.477 | 7 | −26.31338 |  | 0.0000 |
| VASP | r2scan+rvv10 | 600 | Cs1 | 118.096 | 16 | −26.23543 | −0.000 | 0.0000 |
| VASP | r2scan+rvv10 | 600 | Cs1 | 118.096 | 47 | −26.24670 | −0.007 | 0.0000 |
| VASP | r2scan+rvv10 (spin) | 500 | Zn1Cu5 | 11.780 | 23 | −61.46671 |  | 0.0192 |
| VASP | r2scan+rvv10 | 600 | Zn1Cu5 | 11.576 | 36 | −61.53249 | 0.158 | 0.0021 |
| VASP | r2scan+rvv10 (spin) | 500 | Zn1Cu5 | 11.576 | 112 | −61.56359 |  | 0.0164 |
| VASP | r2scan+rvv10 | 500 | Zn1Cu5 | 11.576 | 112 | −61.56359 |  | 0.0176 |
| VASP | r2scan+rvv10 | 600 | Zn1Cu5 | 11.576 | 186 | −61.51904 | 0.208 | 0.0155 |
| VASP | r2scan+rvv10 (spin) | 500 | Li1Zn2Cu1 | 12.719 | 10 | −32.23714 |  | 0.0000 |
| VASP | r2scan+rvv10 | 600 | Li1Zn2Cu1 | 12.630 | 16 | −32.23204 | −0.048 | 0.0000 |
| VASP | r2scan+rvv10 (spin) | 500 | Li1Zn2Cu1 | 12.630 | 29 | −32.29814 |  | 0.0000 |
| VASP | r2scan+rvv10 | 500 | Li1Zn2Cu1 | 12.630 | 29 | −32.29814 |  | 0.0000 |
| VASP | r2scan+rvv10 | 600 | Li1Zn2Cu1 | 12.630 | 84 | −32.28309 | −0.061 | 0.0000 |
